# Phonons of S326 in DFT: BaEuZnBr6

Calculated with VASP (r²SCAN+rVV10) and phonopy.

## The displacements

| Run | Atom | Displacement (Å) | Energy above the undisplaced cell (meV) | Restoring force over displacement (eV/Å²) | Electronic steps |
| --- | --- | --- | --- | --- | --- |
| 1 | Zn 1 | −0.0129 −0.0153 0.0000 | 0.30 | 2.306 | 40 |
| 2 | Zn 1 | −0.0129 0.0153 0.0000 | 0.71 | 2.436 | 39 |
| 3 | Zn 1 | 0.0112 0.0000 −0.0166 | 1.17 | 6.290 | 38 |
| 4 | Br 5 | −0.0129 −0.0153 0.0000 | 0.78 | 3.619 | 38 |
| 5 | Br 5 | −0.0129 0.0153 0.0000 | 0.67 | 3.259 | 39 |
| 6 | Br 5 | 0.0112 0.0000 −0.0166 | 0.77 | 3.998 | 38 |
| 7 | Br 7 | −0.0129 −0.0153 0.0000 | 0.87 | 4.510 | 39 |
| 8 | Br 7 | −0.0129 0.0153 0.0000 | 0.25 | 1.882 | 39 |
| 9 | Br 7 | 0.0112 0.0000 −0.0166 | 1.11 | 5.017 | 45 |
| 10 | Br 9 | −0.0129 −0.0153 0.0000 | 0.93 | 3.950 | 38 |
| 11 | Br 9 | −0.0129 0.0153 0.0000 | 0.38 | 2.000 | 39 |
| 12 | Br 9 | 0.0112 0.0000 −0.0166 | 0.89 | 5.195 | 38 |
| 13 | Br 11 | −0.0129 −0.0153 0.0000 | 0.84 | 4.017 | 40 |
| 14 | Br 11 | −0.0129 0.0153 0.0000 | 0.67 | 3.196 | 39 |
| 15 | Br 11 | 0.0112 0.0000 −0.0166 | 0.49 | 2.392 | 39 |
| 16 | Br 13 | −0.0129 −0.0153 0.0000 | 0.65 | 3.495 | 39 |
| 17 | Br 13 | −0.0129 0.0153 0.0000 | 0.74 | 3.393 | 38 |
| 18 | Br 13 | 0.0112 0.0000 −0.0166 | 0.76 | 3.842 | 38 |
| 19 | Br 19 | −0.0129 −0.0153 0.0000 | 0.52 | 2.484 | 40 |
| 20 | Br 19 | −0.0129 0.0153 0.0000 | 0.42 | 1.918 | 39 |
| 21 | Br 19 | 0.0112 0.0000 −0.0166 | 0.52 | 2.398 | 38 |
| 22 | Ba 29 | −0.0129 −0.0153 0.0000 | 0.89 | 4.417 | 39 |
| 23 | Ba 29 | −0.0129 0.0153 0.0000 | 0.74 | 3.832 | 38 |
| 24 | Ba 29 | 0.0112 0.0000 −0.0166 | 0.78 | 3.731 | 42 |
| 25 | Eu 33 | −0.0129 −0.0153 0.0000 | 0.70 | 4.199 | 40 |
| 26 | Eu 33 | −0.0129 0.0153 0.0000 | 0.70 | 3.927 | 39 |
| 27 | Eu 33 | 0.0112 0.0000 −0.0166 | 0.71 | 3.183 | 38 |
| 28 | Zn 1 | 0.0129 0.0153 −0.0000 | 0.67 | 2.343 | 39 |
| 29 | Zn 1 | 0.0129 −0.0153 −0.0000 | 0.24 | 2.681 | 38 |
| 30 | Zn 1 | −0.0112 0.0000 0.0166 | 1.36 | 6.274 | 38 |
| 31 | Br 5 | 0.0129 0.0153 −0.0000 | 0.67 | 3.632 | 39 |
| 32 | Br 5 | 0.0129 −0.0153 −0.0000 | 0.66 | 3.424 | 40 |
| 33 | Br 5 | −0.0112 0.0000 0.0166 | 0.83 | 4.019 | 38 |
| 34 | Br 7 | 0.0129 0.0153 −0.0000 | 0.92 | 4.468 | 39 |
| 35 | Br 7 | 0.0129 −0.0153 −0.0000 | 0.49 | 1.859 | 39 |
| 36 | Br 7 | −0.0112 0.0000 0.0166 | 0.94 | 5.308 | 39 |
| 37 | Br 9 | 0.0129 0.0153 −0.0000 | 0.66 | 4.023 | 39 |
| 38 | Br 9 | 0.0129 −0.0153 −0.0000 | 0.41 | 2.016 | 39 |
| 39 | Br 9 | −0.0112 0.0000 0.0166 | 1.13 | 4.920 | 39 |
| 40 | Br 11 | 0.0129 0.0153 −0.0000 | 0.80 | 4.249 | 39 |
| 41 | Br 11 | 0.0129 −0.0153 −0.0000 | 0.60 | 3.176 | 38 |
| 42 | Br 11 | −0.0112 0.0000 0.0166 | 0.46 | 2.403 | 39 |
| 43 | Br 13 | 0.0129 0.0153 −0.0000 | 0.71 | 3.351 | 38 |
| 44 | Br 13 | 0.0129 −0.0153 −0.0000 | 0.61 | 3.413 | 42 |
| 45 | Br 13 | −0.0112 0.0000 0.0166 | 0.78 | 3.868 | 42 |
| 46 | Br 19 | 0.0129 0.0153 −0.0000 | 0.46 | 2.482 | 39 |
| 47 | Br 19 | 0.0129 −0.0153 −0.0000 | 0.34 | 1.874 | 39 |
| 48 | Br 19 | −0.0112 0.0000 0.0166 | 0.44 | 2.404 | 39 |
| 49 | Ba 29 | 0.0129 0.0153 −0.0000 | 0.87 | 4.433 | 38 |
| 50 | Ba 29 | 0.0129 −0.0153 −0.0000 | 0.78 | 3.747 | 39 |
| 51 | Ba 29 | −0.0112 0.0000 0.0166 | 0.70 | 3.708 | 38 |
| 52 | Eu 33 | 0.0129 0.0153 −0.0000 | 0.98 | 4.188 | 38 |
| 53 | Eu 33 | 0.0129 −0.0153 −0.0000 | 0.87 | 3.922 | 40 |
| 54 | Eu 33 | −0.0112 0.0000 0.0166 | 0.55 | 3.124 | 38 |

## The run that the report quotes

```
DAV:  32    -0.682678410758E+03   -0.10450E-04   -0.13220E-04  5640   0.148E-02    0.532E-02
DAV:  33    -0.682678417293E+03   -0.65351E-05   -0.93660E-05  5440   0.114E-02    0.570E-02
DAV:  34    -0.682678416743E+03    0.54982E-06   -0.58887E-05  6584   0.130E-02    0.620E-02
DAV:  35    -0.682678414301E+03    0.24420E-05   -0.33511E-05  6464   0.108E-02    0.539E-02
DAV:  36    -0.682678416001E+03   -0.16991E-05   -0.20957E-05  5256   0.102E-02    0.461E-02
DAV:  37    -0.682678416289E+03   -0.28881E-06   -0.13656E-05  5224   0.791E-03    0.389E-02
DAV:  38    -0.682678416134E+03    0.15557E-06   -0.94424E-06  5136   0.845E-03
   1 F= -.68267842E+03 E0= -.68267842E+03  d E =-.133814E-21  mag=    28.0000
```

```
  FREE ENERGIE OF THE ION-ELECTRON SYSTEM (eV)
  ---------------------------------------------------
  free  energy   TOTEN  =      -682.67841613 eV

  energy  without entropy=     -682.67841613  energy(sigma->0) =     -682.67841613
 POSITION                                       TOTAL-FORCE (eV/Angst)
 -----------------------------------------------------------------------------------
     -6.70566      1.92056     -0.04646         0.046972     -0.004324     -0.125912
     -6.69446     -6.17462     -0.06303         0.001420     -0.012153     -0.003289
     -3.39567      6.17462     -4.94107         0.004429      0.011442     -0.002797
     -3.39567     -1.92056     -4.94107         0.003700      0.012650     -0.002783
     -8.92620     -4.84827     -0.55505         0.002535      0.003083      0.000103
     -8.92620      3.24691     -0.55505        -0.007626      0.006253      0.004388
     -2.59783      5.88694     -7.29747        -0.003884      0.001198     -0.003301
     -2.59783     -2.20823     -7.29747        -0.003682      0.002968     -0.003013
     -3.88709      6.21252     -2.48357         0.004376      0.005610     -0.000315
     -3.88709     -1.88265     -2.48357         0.004292      0.003433     -0.000819
     -7.87219     -0.35418     -0.50330        -0.002228     -0.005726      0.004735
     -1.02863     -0.35418     -0.50769         0.001843     -0.002736      0.002523
     -8.02232     -0.52840     -4.44591         0.001661     -0.003096      0.000446
     -1.17875     -0.52840     -4.45030         0.004026     -0.001031     -0.001848
     -4.57340      0.35418     -5.38135         0.001774      0.001424     -0.000318
      2.27016      0.35418     -5.38574        -0.000489      0.004351      0.001329
     -4.72353      0.52840     -9.32395         0.004332      0.002754      0.000620
      2.12004      0.52840     -9.32835        -0.004931      0.004519      0.006290
     -2.30751      3.46573     -4.37272         0.004328     -0.000192      0.001552
     -2.30751     -4.62944     -4.37272         0.001103      0.000241      0.003915
      0.99128     -3.46573     -9.25077         0.003145      0.000201      0.004753
      0.99128      4.62944     -9.25077         0.000940      0.001322      0.008440
     -0.58830      1.88265     -7.36162        -0.008521     -0.001190      0.058326
     -0.58830     -6.21252     -7.36162         0.004247     -0.004625     -0.000288
     -5.89662      2.20823     -2.41942        -0.019465     -0.006731      0.048806
     -5.89662     -5.88694     -2.41942        -0.003491     -0.002326     -0.002972
     -5.62741      4.84827     -5.43309         0.001530     -0.001215     -0.002265
     -5.62741     -3.24691     -5.43309        -0.000308     -0.003613     -0.000199
     -3.78745      2.87557     -7.30376        -0.010607      0.003806      0.005988
     -3.78745     -5.21961     -7.30376         0.004182     -0.000017     -0.000863
     -7.08624     -2.87557     -2.42572        -0.000221     -0.000608      0.001902
     -7.08624      5.21961     -2.42572         0.005513     -0.009729      0.001435
      0.25351     -1.08561     -7.39429        -0.003394     -0.011502     -0.001626
     -6.59006     -1.08561     -7.38990        -0.009113     -0.001225     -0.001099
     -3.04528      1.08561     -2.51625        -0.021502      0.006348      0.002135
     -9.88885      1.08561     -2.51185        -0.006887      0.000436     -0.003978
 -----------------------------------------------------------------------------------
    total drift:                                0.004842      0.000393      0.005810
```

## Frequencies at the wave vectors that the supercell holds, in THz

(0.500, 0.500, 0.500): 0.50 0.67 0.96 1.15 1.17 1.22 1.34 1.41 1.46 1.47 1.54 1.56 1.84 1.87 1.96 1.96 2.11 2.32 2.33 2.40 2.47 2.58 2.67 2.72 2.75 2.81 2.89 2.97 3.03 3.08 3.15 3.19 3.29 3.40 3.47 3.52 3.57 3.70 3.74 3.78 3.79 3.83 3.89 3.93 4.13 4.22 4.26 4.34 4.44 4.45 4.70 4.75 6.08 6.09
